# Piezoelectricity, polarisation and second harmonics: Na2Li2TiSiF12, polymorph F3

The nominal charges in Na2Li2TiSiF12 are Na +1, Li +1, Ti +4, Si +4 and F -1.

Settings, polymorph F3 of Na2Li2TiSiF12
Our DFT code, 500 eV, 0 K, no spin or spin–orbit coupling; structure and forces: r²SCAN+rVV10; field response: r²SCAN
share of the polymorph at 300 K that each stands for: ordering S20 (P2), 72%
error bars cover: the Born charges and frequencies, but not the strained cells' k-mesh, cutoff or step; for any second harmonics, the program's bound; never the functional's error or temperature
not calculated: domains, averaging over orderings

Piezoelectric stress tensor e (C/m²), atoms free, ordering S20 (P2), point group 2, single domain
   xx     yy      zz     yz     xz     xy
x  0.000  0.000   0.000  0.000  0.000  0.010
y  0.007  -0.004  0.005  0.000  0.129  0.000
z  0.000  0.000   0.000  0.004  0.000  -0.147
largest in size: 0.15 ± 0.01 C/m² (field response in HSE06: 0.15)

Piezoelectric strain tensor d
lowest elastic eigenvalue, with shear constants doubled: 34.7 GPa; lowest mode: 61 cm⁻¹
largest entry: d₃₆ = -6.6 pC/N
largest longitudinal over all directions: 1.0 ± 0.1 pC/N (field response in HSE06: 1.0)

Polarisation, linear in the Born charges, from the nearest centrosymmetric arrangement in the cell
largest shift: 1.27 Å
polarisation: undefined, no reference near enough

Static second-harmonic coefficients (pm/V), r²SCAN
largest entry: d₂₃ = -0.186 ± 0.005
powder root mean square: 0.124

Wall time and hardware
Our DFT code, r²SCAN+rVV10, the stress and forces of a strained cell: 18 atoms (P2 at rest), 6×6×3 k-points, 500 eV, 49 s (median of 2 runs) on 16 CPU threads (Intel(R) Xeon(R) Processor)
Our DFT code, r²SCAN+rVV10, the stress and forces of a strained cell: 18 atoms (P2 at rest), 6×6×3 k-points, 500 eV, 37 s (median of 10 runs) on 16 CPU threads (Intel(R) Xeon(R) Processor @ 2.30GHz)
